# Optical properties: Na4Li4In5Cu5P6, polymorph S25

The nominal charges in Na4Li4In5Cu5P6 are Na +1, Li +1, In +1, Cu +1 and P -3.

Optical properties of Na4Li4In5Cu5P6 in polymorph S25
Structure: S25 (Pm), 48 atoms
Method: independent electrons in r²SCAN+rVV10, with an assumed damping of 0.1 eV
Left out: excitons, local fields (not in the ±; a field response has them), transitions that need a phonon, spin–orbit coupling in the spectrum, bands over 21 eV up, off-diagonal parts between bands


VASP, squared plasma energy along x, y, z (eV²; no gap; filling smeared by 0.2 eV; no spin)
7×2×2: 0.000, 1.619, 0.000
8×2×2: 0.000, 9.146, 0.000
8×3×2: 0.618, 9.029, 0.057
mean: 0.206, 6.598, 0.019
used in its place: principal plasma energies from a separate interpolation of the bands in BoltzTraP2 (their errors aren't in the ± below), along their own axes: 0.353 eV along (0.00, 0.00, 1.00), 1.188 eV along (1.00, 0.00, 0.00) and 2.779 eV along (0.00, 1.00, 0.00)
no free electrons' plasma edge (ε₁ is already positive at 0.1 eV) along: z

First and highest prominent peaks of the mean ε₂ between bands from 0.3 to 10 eV
2.36 eV: 13.77

Highest prominent peak of the loss function below 21 eV
14.6 eV: 2.43

Colour of reflected daylight (CIELAB)
L* 70, a* -1, b* -1

Values (of the mean spectrum of three close k-meshes; ± is their scatter, and at least the last digit; the count along a₃ wasn't varied)
Plasma energy of the free electrons, as a root mean square (eV): 1.76
Least principal plasma energy (eV): 0.35
Greatest principal plasma energy (eV): 2.78
Plasma edge along x, where ε₁ first rises through zero (eV): 0.12 ± 0.01
Plasma edge along y, where ε₁ first rises through zero (eV): 1.08 ± 0.28
Reflectance at 193 nm (%): 45.7 ± 1.1
Reflectance at 450 nm (%): 42.2 ± 0.3
Reflectance at 589 nm (%): 40.8 ± 0.1
Reflectance at 1550 nm (%): 48.3 ± 1.0



Wall time and hardware
Rough PBE steps, only to start the orbitals (for the spectrum), in VASP at 600 eV, 48 atoms of S25 (Pm), 20 k-points, 236 bands: 659 s on 16 CPU cores (AMD EPYC)
r²SCAN+rVV10, self-consistent (for the spectrum), in VASP at 600 eV, 48 atoms of S25 (Pm), 20 k-points, 236 bands: 1173 s on 16 CPU cores (AMD EPYC)
r²SCAN+rVV10, dielectric function at the held density (for the spectrum), in VASP at 600 eV, 48 atoms of S25 (Pm), 16 k-points, 448 bands: 928 s on 16 CPU cores (AMD EPYC)
r²SCAN+rVV10, dielectric function at the held density (for the spectrum; 2 runs of its k-mesh series together), in VASP at 600 eV, 48 atoms of S25 (Pm), 20 k-points, 448 bands: 2161 s on 16 CPU cores (AMD EPYC)

Further known sources of error: the limited number of empty bands.
